# A search for the voltage window for F1-1: Ga2Ir3Pb3O12

Its self-consistent runs, the preliminary ones and those for corrections included. Energies and band edges depend on the cutoff and k-points, and different programs and functionals share no zero
| Program | Functional | Cutoff (eV) | Cell | Å³/atom | k-points | Energy (eV) | Pressure (GPa) | Largest force (eV/Å) |
| --- | --- | --- | --- | --- | --- | --- | --- | --- |
| VASP | r2scan+rvv10 (spin) | 500 | Ga4O6 | 10.505 | 20 | −99.73095 |  | 0.1002 |
| VASP | r2scan+rvv10 | 600 | Ga4O6 | 10.472 | 13 | −99.74657 | 0.013 | 0.0109 |
| VASP | r2scan+rvv10 | 600 | Ga4O6 | 10.472 | 58 | −99.75135 | 0.030 | 0.0109 |
| VASP | r2scan+rvv10 (spin) | 500 | Pb2O2 | 21.230 | 15 | −127.69111 |  | 0.1246 |
| VASP | r2scan+rvv10 | 600 | Pb2O2 | 19.862 | 9 | −127.71699 | 0.053 | 0.0000 |
| VASP | r2scan+rvv10 | 600 | Pb2O2 | 19.862 | 39 | −127.71954 | 0.024 | 0.0107 |
| VASP | r2scan+rvv10 (spin) | 500 | Ir4O13Pb4 | 12.947 | 3 | −532.26070 |  | 0.1254 |
| VASP | r2scan+rvv10 | 600 | Ir4O13Pb4 | 12.829 | 4 | −532.34025 | 0.008 | 0.0114 |
| VASP | r2scan+rvv10 (spin) | 500 | Ir4O13Pb4 | 12.829 | 8 | −532.23381 |  | 0.2208 |
| VASP | r2scan+rvv10 | 500 | Ir4O13Pb4 | 12.829 | 8 | −532.23381 |  | 0.2186 |
| VASP | r2scan+rvv10 (spin) | 500 | Ir4O13Pb4 | 12.829 | 13 | −532.23249 |  | 0.2199 |
| VASP | r2scan+rvv10 | 600 | Ir4O13Pb4 | 12.829 | 16 | −532.28317 | −0.235 | 0.1901 |
| VASP | r2scan+rvv10 | 600 | Ir4O13Pb4 | 12.757 | 16 | −532.30745 | −0.040 | 0.0083 |
| VASP | r2scan+rvv10 (spin) | 500 | Li4Ga4O8 | 10.735 | 12 | −142.03681 |  | 0.1003 |
| VASP | r2scan+rvv10 | 600 | Li4Ga4O8 | 10.651 | 10 | −142.06610 | 0.025 | 0.0072 |
| VASP | r2scan+rvv10 | 600 | Li4Ga4O8 | 10.651 | 30 | −142.06695 | −0.011 | 0.0064 |
| VASP | r2scan+rvv10 (spin) | 500 | Ir4Pb4O14 | 12.427 | 3 | −538.73867 |  | 0.0509 |
| VASP | r2scan+rvv10 | 600 | Ir4Pb4O14 | 12.234 | 3 | −538.78381 | −0.120 | 0.0265 |
| VASP | r2scan+rvv10 | 600 | Ir4Pb4O14 | 12.234 | 8 | −538.82442 | −0.092 | 0.0036 |
| VASP | r2scan+rvv10 | 600 | Ir4Pb4O14 | 12.234 | 8 | −538.82444 | −0.107 | 0.0037 |
